# Local structure and the atoms' vibrations: Na4MnSiPt2Pb4CSeF36, polymorph S518

The nominal charges in Na4MnSiPt2Pb4CSeF36 are Na +1, Mn +4, Si +4, Pt +4, Pb +2, C +4, Se +4 and F -1.

Local structure and the atoms' vibrations of polymorph S518: near contacts, from the learned potential's harmonic phonons
| Pair | Contacts in the primitive cell | Mean length (Å) | Static variance (Å²) | Thermal σ² at 20 K (Å²) | At 300 K | Range of lengths (Å) | Range of σ² at 300 K |
| --- | --- | --- | --- | --- | --- | --- | --- |
| C–F | 4 | 1.316 | 0.0002 | 0.0019 | 0.0019 | 1.297 to 1.333 | 0.0018 to 0.0020 |
| Na–F | 26 | 2.408 | 0.0341 | 0.0095 | 0.0417 | 2.175 to 2.787 | 0.0103 to 0.1411 |
| Si–F | 6 | 1.687 | 0.0007 | 0.0023 | 0.0027 | 1.651 to 1.725 | 0.0023 to 0.0032 |
| Mn–F | 6 | 1.805 | 0.0006 | 0.0020 | 0.0024 | 1.781 to 1.855 | 0.0022 to 0.0029 |
| Se–F | 4 | 1.758 | 0.0051 | 0.0019 | 0.0025 | 1.681 to 1.832 | 0.0016 to 0.0035 |
| Pt–F | 12 | 1.932 | 0.0003 | 0.0017 | 0.0020 | 1.902 to 1.964 | 0.0017 to 0.0022 |
| Pb–F | 30 | 2.567 | 0.0346 | 0.0051 | 0.0198 | 2.196 to 2.836 | 0.0042 to 0.0513 |

The atoms' vibrations in S518, where β is the reduced partition function ratio for a nominal isotope one unit heavier than the element's mean mass
| Element | Kinetic energy at 300 K (meV) | Mean force constant (N/m) | 1000 ln β per mass unit at 300 K | At 600 K |
| --- | --- | --- | --- | --- |
| C | 104.71 | 943 | 196.02 | 64.20 |
| F | 48.82 | 171 | 19.42 | 5.30 |
| Na | 41.27 | 47 | 4.02 | 1.02 |
| Si | 63.66 | 658 | 33.09 | 9.36 |
| Mn | 52.89 | 698 | 9.76 | 2.68 |
| Se | 47.05 | 586 | 4.00 | 1.09 |
| Pt | 44.18 | 925 | 1.07 | 0.29 |
| Pb | 39.46 | 114 | 0.13 | 0.03 |

Limits and warnings
The motion is harmonic, so the peaks are symmetric. These values have no error bar of their own.
The potential has no spins, so magnetic order, its heat capacity and its coupling to the lattice are left out.
In S518 62% of the rms force at 300 K isn't harmonic, so its values at that temperature and above are rough.
No separate long-range electric term is added to the phonons, so the splitting of longitudinal from transverse optical modes is missing at Γ and rough near it.
The Na–F shell has no clear end, as the next distance after 2.787 Å is 2.949 Å.
The Pb–F shell has no clear end, as the next distance after 2.836 Å is 2.968 Å.

Wall time and hardware
The phonons, the pair distributions and the neutron spectra together, in the learned potential, for S518 (50 atoms in the cell): 78 s on one H100 and 20 CPU cores, both shared with up to five other calculations.
